# A shear to the peak of the stress for S1: Mn3Sn2SO9

Its self-consistent runs, the preliminary ones and those for corrections included. Energies and band edges depend on the cutoff and k-points, and different programs and functionals share no zero. A gap that is reported also takes in k-points off these meshes
| Program | Functional | Cutoff (eV) | Cell | Å³/atom | k-points | Energy (eV) | Band edges on its mesh (eV) | Pressure (GPa) | Largest force (eV/Å) |
| --- | --- | --- | --- | --- | --- | --- | --- | --- | --- |
| Our DFT code | r2scan+rvv10 (spin) | 500 | Mn6Sn4S2O18 | 12.364 | 14 | −59610.62605 | 9.1912 11.0948 | −0.427 | 0.1361 |
| Our DFT code | r2scan+rvv10 (spin) | 500 | Mn6Sn4S2O18 | 12.311 | 14 | −59610.63498 | 9.2617 11.1727 | −0.003 | 0.0052 |
| Our DFT code | r2scan+rvv10 (spin) | 500 | Mn6Sn4S2O18 | 12.311 | 61 | −59610.63492 | 9.2644 11.1727 | −0.003 | 0.0052 |
| Our DFT code | r2scan+rvv10 (spin) | 500 | Mn6Sn4S2O18 | 12.311 | 23 | −59610.63104 | 9.2734 11.1828 | 0.102 | 0.0007 |
| Our DFT code | r2scan+rvv10 (spin) | 500 | Mn6Sn4S2O18 | 12.434 | 23 | −59610.61573 | 9.0919 10.9756 | −1.014 | 0.0008 |
| Our DFT code | r2scan+rvv10 (spin) | 500 | Mn6Sn4S2O18 | 12.434 | 23 | −59610.60612 | 9.1007 10.9773 | −1.109 | 0.0028 |
| Our DFT code | r2scan+rvv10 (spin) | 500 | Mn6Sn4S2O18 | 12.434 | 23 | −59610.61638 | 9.0920 10.9933 | −0.856 | 0.0011 |
| Our DFT code | r2scan+rvv10 (spin) | 500 | Mn6Sn4S2O18 | 12.322 | 23 | −59610.63131 | 9.2567 11.1638 | −0.002 | 0.0014 |
| Our DFT code | r2scan+rvv10 (spin) | 500 | Mn6Sn4S2O18 | 12.355 | 23 | −59610.57810 | 9.2515 11.1329 | −0.126 | 0.0013 |
| Our DFT code | r2scan+rvv10 (spin) | 500 | Mn6Sn4S2O18 | 12.343 | 23 | −59610.57824 | 9.2698 11.1549 | 0.007 | 0.0019 |
| Our DFT code | r2scan+rvv10 (spin) | 500 | Mn6Sn4S2O18 | 12.344 | 23 | −59610.57824 | 9.2686 11.1535 | −0.002 | 0.0019 |
| Our DFT code | r2scan+rvv10 (spin) | 500 | Mn6Sn4S2O18 | 12.373 | 23 | −59610.43274 | 9.2968 11.1267 | −0.214 | 0.0016 |
| Our DFT code | r2scan+rvv10 (spin) | 500 | Mn6Sn4S2O18 | 12.356 | 23 | −59610.43304 | 9.3227 11.1582 | −0.013 | 0.0021 |
| Our DFT code | r2scan+rvv10 (spin) | 500 | Mn6Sn4S2O18 | 12.356 | 23 | −59610.43312 | 9.3227 11.1584 | −0.007 | 0.0010 |
| Our DFT code | r2scan+rvv10 (spin) | 500 | Mn6Sn4S2O18 | 12.367 | 23 | −59610.23213 | 9.3523 11.1429 | −0.221 | 0.0009 |
| Our DFT code | r2scan+rvv10 (spin) | 500 | Mn6Sn4S2O18 | 12.345 | 23 | −59610.23207 | 9.3854 11.1800 | −0.013 | 0.0012 |
| Our DFT code | r2scan+rvv10 (spin) | 500 | Mn6Sn4S2O18 | 12.334 | 23 | −59609.97887 | 9.4416 11.1776 | −0.152 | 0.0009 |
| Our DFT code | r2scan+rvv10 (spin) | 500 | Mn6Sn4S2O18 | 12.316 | 23 | −59609.97773 | 9.4672 11.2058 | −0.003 | 0.0023 |
| Our DFT code | r2scan+rvv10 (spin) | 500 | Mn6Sn4S2O18 | 12.288 | 23 | −59609.65537 | 9.5606 11.2118 | −0.238 | 0.0016 |
| Our DFT code | r2scan+rvv10 (spin) | 500 | Mn6Sn4S2O18 | 12.258 | 23 | −59609.65353 | 9.6038 11.2579 | −0.001 | 0.0013 |
| Our DFT code | r2scan+rvv10 (spin) | 500 | Mn6Sn4S2O18 | 12.200 | 23 | −59609.15200 | 9.7805 11.3252 | 0.182 | 0.0106 |
| Our DFT code | r2scan+rvv10 (spin) | 500 | Mn6Sn4S2O18 | 12.227 | 23 | −59609.14388 | 9.7473 11.2922 | 0.004 | 0.0066 |
| Our DFT code | r2scan+rvv10 (spin) | 500 | Mn6Sn4S2O18 | 12.195 | 23 | −59608.41125 | 9.9445 11.3529 | 0.449 | 0.0068 |
| Our DFT code | r2scan+rvv10 (spin) | 500 | Mn6Sn4S2O18 | 12.249 | 23 | −59608.40849 | 9.8661 11.2727 | 0.022 | 0.0107 |
| Our DFT code | r2scan+rvv10 (spin) | 500 | Mn6Sn4S2O18 | 12.270 | 23 | −59607.48496 | 10.0863 11.3627 | 3.181 | 0.0093 |
| Our DFT code | r2scan+rvv10 (spin) | 500 | Mn6Sn4S2O18 | 12.640 | 23 | −59607.75885 | 9.6340 10.8437 | 1.892 | 0.0113 |
| Our DFT code | r2scan+rvv10 (spin) | 500 | Mn6Sn4S2O18 | 13.240 | 23 | −59607.85618 | 8.8834 10.0507 | −1.015 | 0.0034 |
| Our DFT code | r2scan+rvv10 (spin) | 500 | Mn6Sn4S2O18 | 13.062 | 23 | −59607.86297 | 9.1048 10.2940 | 0.027 | 0.0073 |
| Our DFT code | r2scan+rvv10 (spin) | 500 | Mn6Sn4S2O18 | 13.076 | 23 | −59607.86216 | 9.0893 10.2807 | 0.035 | 0.0025 |
| Our DFT code | r2scan+rvv10 (spin) | 500 | Mn6Sn4S2O18 | 13.093 | 23 | −59607.86182 | 9.0696 10.2615 | −0.006 | 0.0036 |
| Our DFT code | r2scan+rvv10 (spin) | 500 | Mn6Sn4S2O18 | 12.238 | 23 | −59608.80276 | 9.8063 11.2810 | −0.053 | 0.0089 |
| Our DFT code | r2scan+rvv10 (spin) | 500 | Mn6Sn4S2O18 | 12.260 | 23 | −59607.95956 | 9.9336 11.2711 | 0.315 | 0.0125 |
| Our DFT code | r2scan+rvv10 (spin) | 500 | Mn6Sn4S2O18 | 12.297 | 23 | −59607.97595 | 9.8806 11.2115 | 0.009 | 0.0081 |
| Our DFT code | r2scan+rvv10 (spin) | 500 | Mn6Sn4S2O18 | 12.273 | 23 | −59608.19809 | 9.8741 11.2419 | −0.014 | 0.0043 |
| Our DFT code | r2scan+rvv10 (spin) | 500 | Mn6Sn4S2O18 | 12.321 | 23 | −59607.74572 | 9.9015 11.1975 | 0.403 | 0.0074 |
| Our DFT code | r2scan+rvv10 (spin) | 500 | Mn6Sn4S2O18 | 12.366 | 23 | −59607.76351 | 9.8672 11.1422 | 0.463 | 0.0127 |
| Our DFT code | r2scan+rvv10 (spin) | 500 | Mn6Sn4S2O18 | 12.534 | 23 | −59607.83520 | 9.7300 10.9493 | 1.214 | 0.0078 |
| Our DFT code | r2scan+rvv10 (spin) | 500 | Mn6Sn4S2O18 | 13.324 | 23 | −59607.76360 | 8.7406 9.8619 | −2.764 | 0.0104 |
| Our DFT code | r2scan+rvv10 (spin) | 500 | Mn6Sn4S2O18 | 12.823 | 23 | −59607.90964 | 9.3818 10.5735 | 0.379 | 0.0086 |
| Our DFT code | r2scan+rvv10 (spin) | 500 | Mn6Sn4S2O18 | 12.908 | 23 | −59607.91892 | 9.2807 10.4684 | 0.121 | 0.0070 |
| Our DFT code | r2scan+rvv10 (spin) | 500 | Mn6Sn4S2O18 | 12.957 | 23 | −59607.92037 | 9.2224 10.4124 | 0.026 | 0.0057 |
| Our DFT code | r2scan+rvv10 (spin) | 500 | Mn6Sn4S2O18 | 12.967 | 23 | −59607.92051 | 9.2095 10.3986 | −0.026 | 0.0093 |
| Our DFT code | r2scan+rvv10 (spin) | 500 | Mn6Sn4S2O18 | 12.962 | 23 | −59607.92031 | 9.2161 10.4056 | 0.027 | 0.0058 |
| Our DFT code | r2scan+rvv10 (spin) | 500 | Mn6Sn4S2O18 | 12.965 | 23 | −59607.92034 | 9.2126 10.4021 | 0.001 | 0.0057 |
